# Elastic constants: BaReMo5, polymorph F1 (part 1 of 2)

BaReMo5 is treated as an alloy, with no charges.

## Elastic constants of BaReMo5, polymorph F1

The elastic tensor says how hard the crystal is to deform in each way, and so whether it is mechanically stable, how stiff a polycrystal or a film of it would be, and how fast sound travels in it. It is found here by straining the cell a little, relaxing the atoms and reading the stress.

This polymorph has several orderings, and the values are for one of them: F1-1, 42 atoms in P4mm, standing for 65% of the weight at 300 K.

### The set-up

The calculations are in VASP, with the projector augmented-wave method, plane waves up to 600 eV and r²SCAN+rVV10. The cell has 42 atoms, and its k-mesh is 9×9×1, centred on Γ. Since it is treated as a metal, as this cell has no gap at rest in this functional without spin polarisation, the levels are filled by linear tetrahedra, without Blöchl's correction and ignoring SIGMA, and the strains are twice the usual ones. Both lessen the swing of the shear constants with the mesh. There is no spin polarisation or spin–orbit coupling. Every distorted cell keeps that mesh and the same Fourier grids, of which the finer is 64×64×720, so that the errors of the grids cancel between cells. VASP calculates one fixed geometry at a time, which is called a point, and a quasi-Newton optimiser outside it moves the atoms between points, with a first guess at the curvatures that it corrects as it goes. The first point of a run starts from rough orbitals in PBE.

These settings move the minimum a little, so the cell was relaxed again, from where an earlier relaxation had ended, and then the atoms alone. The points' volumes were 911.70, 896.82, 910.11, 907.35, 907.62, 907.62, 907.62, 907.62, 907.62, 907.62, 907.62, 907.62, 907.62, 907.62, 907.62, 907.62, 907.62, 907.62, 907.62, 907.62, 907.62, 907.62, 907.62, 907.62, 907.62 and 907.62 Å³. A soft crystal's stress depends strongly on where its atoms sit, so the limit on forces is 3 meV/Å, or 6 after eight points. A relaxation that never meets its limits ends by calculating its best geometry again. VASP's input for the last of these points was:

```
ENCUT = 600
PREC = Normal
LASPH = True
GGA_COMPAT = False
LMAXMIX = 6
LREAL = False
ISIF = 2
ALGO = Normal
EDIFF = 2.1e-06
NELM = 100
NELMIN = 14
NBANDS = 323
ISMEAR = -4
SIGMA = 0.03
NGXF = 64
NGYF = 64
NGZF = 720
NGX = 30
NGY = 30
NGZ = 288
AMIX = 0.4
AMIX_MAG = 0.6
BMIX_MAG = 0.3
AMIN = 0.002
METAGGA = R2SCAN
LUSE_VDW = True
IVDW_NL = 2
BPARAM = 11.95
CPARAM = 0.0093
```

The run was last resumed at point 13, which starts the electrons afresh. There they settled in these cycles, whose columns are the step, the energy in eV, its change, the change of the band energy, the number of evaluations, and the residuals of the orbitals and of the density:

```
DAV:   1    -0.220978749858E+04   -0.22098E+04   -0.28262E+03 17020   0.197E+02    0.411E+02
DAV:   2    -0.211020558833E+04    0.99582E+02   -0.20190E+04 17310   0.194E+02    0.229E+02
DAV:   3    -0.121242571941E+04    0.89778E+03   -0.38495E+03 18230   0.170E+02    0.112E+02
DAV:   4    -0.141614519791E+04   -0.20372E+03   -0.30504E+03 17680   0.133E+02    0.110E+02
DAV:   5    -0.127724095416E+04    0.13890E+03   -0.10186E+03 18160   0.103E+02    0.134E+02
DAV:   6    -0.130794981080E+04   -0.30709E+02   -0.32715E+02 18600   0.452E+01    0.142E+02
DAV:   7    -0.130530274680E+04    0.26471E+01   -0.81213E+01 18010   0.243E+01    0.136E+02
DAV:   8    -0.129883933489E+04    0.64634E+01   -0.26725E+01 16830   0.128E+01    0.131E+02
DAV:   9    -0.128546107837E+04    0.13378E+02   -0.30375E+01 15580   0.149E+01    0.950E+01
DAV:  10    -0.128076199458E+04    0.46991E+01   -0.28624E+01 16280   0.118E+01    0.859E+01
DAV:  11    -0.128507551577E+04   -0.43135E+01   -0.18222E+01 15650   0.129E+01    0.858E+01
DAV:  12    -0.128550650745E+04   -0.43099E+00   -0.55546E+00 17850   0.575E+00    0.899E+01
DAV:  13    -0.128562999148E+04   -0.12348E+00   -0.49018E+00 17590   0.470E+00    0.831E+01
DAV:  14    -0.128861550904E+04   -0.29855E+01   -0.10770E+01 16720   0.729E+00    0.950E+01
DAV:  15    -0.128620067964E+04    0.24148E+01   -0.40801E+00 16300   0.510E+00    0.882E+01
DAV:  16    -0.128532819760E+04    0.87248E+00   -0.17738E+01 15130   0.125E+01    0.465E+01
DAV:  17    -0.128490757700E+04    0.42062E+00   -0.89331E+00 16190   0.101E+01    0.319E+01
DAV:  18    -0.128464725043E+04    0.26033E+00   -0.85894E+00 16110   0.741E+00    0.263E+01
DAV:  19    -0.128397216318E+04    0.67509E+00   -0.42905E+00 15160   0.530E+00    0.229E+01
DAV:  20    -0.128400845647E+04   -0.36293E-01   -0.61231E-01 17900   0.227E+00    0.218E+01
DAV:  21    -0.128437621914E+04   -0.36776E+00   -0.60256E-01 16310   0.137E+00    0.230E+01
DAV:  22    -0.128415051025E+04    0.22571E+00   -0.10554E+00 16580   0.127E+00    0.227E+01
DAV:  23    -0.128390723237E+04    0.24328E+00   -0.15191E+00 14830   0.414E+00    0.203E+01
DAV:  24    -0.128274840386E+04    0.11588E+01   -0.24040E+00 16845   0.553E+00    0.160E+01
DAV:  25    -0.128245941001E+04    0.28899E+00   -0.29822E+00 17160   0.504E+00    0.141E+01
DAV:  26    -0.128248412531E+04   -0.24715E-01   -0.83506E-01 17620   0.298E+00    0.136E+01
DAV:  27    -0.128250056963E+04   -0.16444E-01   -0.18454E-01 17850   0.138E+00    0.131E+01
DAV:  28    -0.128250298738E+04   -0.24178E-02   -0.59818E-02 16780   0.618E-01    0.135E+01
DAV:  29    -0.128252223318E+04   -0.19246E-01   -0.50274E-02 15700   0.588E-01    0.132E+01
DAV:  30    -0.128249480527E+04    0.27428E-01   -0.93520E-02 15170   0.110E+00    0.121E+01
DAV:  31    -0.128258504780E+04   -0.90243E-01   -0.30053E-01 15830   0.111E+00    0.977E+00
DAV:  32    -0.128258724413E+04   -0.21963E-02   -0.33205E-02 17130   0.500E-01    0.942E+00
DAV:  33    -0.128258906616E+04   -0.18220E-02   -0.10579E-02 16830   0.277E-01    0.932E+00
DAV:  34    -0.128249435039E+04    0.94716E-01   -0.16457E-01 14940   0.806E-01    0.961E+00
DAV:  35    -0.128249889123E+04   -0.45408E-02   -0.14531E-01 15790   0.923E-01    0.822E+00
DAV:  36    -0.128243705121E+04    0.61840E-01   -0.14102E-01 16600   0.629E-01    0.792E+00
DAV:  37    -0.128244923734E+04   -0.12186E-01   -0.98815E-03 16620   0.284E-01    0.779E+00
DAV:  38    -0.128245036396E+04   -0.11266E-02   -0.27573E-03 16490   0.177E-01    0.764E+00
DAV:  39    -0.128243916963E+04    0.11194E-01   -0.31461E-03 16150   0.201E-01    0.731E+00
DAV:  40    -0.128242619901E+04    0.12971E-01   -0.22829E-02 14990   0.516E-01    0.581E+00
DAV:  41    -0.128241483575E+04    0.11363E-01   -0.37956E-02 17360   0.568E-01    0.432E+00
DAV:  42    -0.128241772874E+04   -0.28930E-02   -0.81244E-03 15420   0.307E-01    0.444E+00
DAV:  43    -0.128241313975E+04    0.45890E-02   -0.27783E-03 16950   0.217E-01    0.450E+00
DAV:  44    -0.128241391319E+04   -0.77344E-03   -0.50898E-04 14580   0.611E-02    0.448E+00
DAV:  45    -0.128241247961E+04    0.14336E-02   -0.25522E-04 14840   0.621E-02    0.439E+00
DAV:  46    -0.128238513609E+04    0.27344E-01   -0.14803E-02 14490   0.242E-01    0.414E+00
DAV:  47    -0.128237563434E+04    0.95018E-02   -0.53098E-01 14100   0.250E+00    0.393E+00
DAV:  48    -0.128235227152E+04    0.23363E-01   -0.13135E-01 17430   0.120E+00    0.325E+00
DAV:  49    -0.128234223239E+04    0.10039E-01   -0.79057E-02 16150   0.103E+00    0.263E+00
DAV:  50    -0.128233863546E+04    0.35969E-02   -0.40899E-02 17450   0.486E-01    0.254E+00
DAV:  51    -0.128233808150E+04    0.55396E-03   -0.65483E-03 17210   0.230E-01    0.240E+00
DAV:  52    -0.128233869614E+04   -0.61465E-03   -0.22814E-02 15470   0.474E-01    0.224E+00
DAV:  53    -0.128233660594E+04    0.20902E-02   -0.95241E-03 15970   0.351E-01    0.198E+00
DAV:  54    -0.128233609319E+04    0.51275E-03   -0.51788E-03 17910   0.230E-01    0.163E+00
DAV:  55    -0.128233615946E+04   -0.66274E-04   -0.14581E-03 18040   0.121E-01    0.141E+00
DAV:  56    -0.128233604917E+04    0.11029E-03   -0.51565E-04 17450   0.779E-02    0.130E+00
DAV:  57    -0.128233584045E+04    0.20872E-03   -0.27409E-03 15400   0.182E-01    0.102E+00
DAV:  58    -0.128233575601E+04    0.84437E-04   -0.85094E-04 17670   0.118E-01    0.888E-01
DAV:  59    -0.128233537306E+04    0.38295E-03   -0.41391E-04 16090   0.788E-02    0.771E-01
DAV:  60    -0.128233523189E+04    0.14117E-03   -0.13289E-04 17060   0.406E-02    0.737E-01
DAV:  61    -0.128233513589E+04    0.96003E-04   -0.29433E-05 12180   0.214E-02    0.715E-01
DAV:  62    -0.128233399272E+04    0.11432E-02   -0.70096E-03 14630   0.286E-01    0.541E-01
DAV:  63    -0.128233418044E+04   -0.18772E-03   -0.29658E-03 17300   0.138E-01    0.520E-01
DAV:  64    -0.128233405518E+04    0.12526E-03   -0.44706E-04 16340   0.756E-02    0.499E-01
DAV:  65    -0.128233393582E+04    0.11936E-03   -0.44375E-04 15450   0.588E-02    0.408E-01
DAV:  66    -0.128233394927E+04   -0.13447E-04   -0.21451E-04 16290   0.540E-02    0.396E-01
DAV:  67    -0.128233395227E+04   -0.30044E-05   -0.18891E-04 17490   0.422E-02    0.327E-01
DAV:  68    -0.128233393106E+04    0.21214E-04   -0.77312E-05 12640   0.363E-02    0.283E-01
DAV:  69    -0.128233392679E+04    0.42671E-05   -0.35060E-05 12110   0.223E-02    0.260E-01
DAV:  70    -0.128233392559E+04    0.11987E-05   -0.77962E-06  8850   0.115E-02
```

For each point the next listing has VASP's last cycle, its energy in eV and its stress, and then the largest force. The stress is in kbar, in the order xx, yy, zz, xy, yz, zx, and is positive in compression. Below, stresses are multiplied by −0.1, to be in GPa and positive in tension, and are put in the order xx, yy, zz, yz, xz, xy.

```
point 1
DAV:  58    -0.128231857330E+04    0.15727E-05   -0.31871E-06  6460   0.822E-03
   1 F= -.12823186E+04 E0= -.12823186E+04  d E =0.000000E+00
  in kB      -3.30283    -3.30283    -6.64325     0.00000     0.00000    -0.00000
  largest force 146.0 meV/Å
point 2
DAV:  23    -0.128228712339E+04   -0.16215E-05   -0.10997E-05  8090   0.113E-02
   1 F= -.12822871E+04 E0= -.12822871E+04  d E =0.000000E+00
  in kB       9.57580     9.57580     5.48606     0.00000     0.00000     0.00000
  largest force 151.3 meV/Å
point 3
DAV:  23    -0.128233058267E+04   -0.10016E-05   -0.28362E-06  6740   0.950E-03
   1 F= -.12823306E+04 E0= -.12823306E+04  d E =0.000000E+00
  in kB      -4.20598    -4.20598    -3.95473     0.00000     0.00000     0.00000
  largest force 41.1 meV/Å
point 4
DAV:  19    -0.128233351169E+04    0.80920E-06   -0.30454E-06  6750   0.109E-02
   1 F= -.12823335E+04 E0= -.12823335E+04  d E =0.000000E+00
  in kB      -3.61489    -3.61489    -3.66803     0.00000     0.00000     0.00000
  largest force 22.1 meV/Å
point 5
DAV:  15    -0.128233379115E+04    0.60802E-06   -0.48568E-06  7140   0.136E-02
   1 F= -.12823338E+04 E0= -.12823338E+04  d E =0.000000E+00
  in kB      -4.67733    -4.67733    -4.83378     0.00000     0.00000     0.00000
  largest force 10.5 meV/Å
point 6
DAV:   7    -0.128233379282E+04    0.13662E-05   -0.53181E-06  7045   0.108E-02
   1 F= -.12823338E+04 E0= -.12823338E+04  d E =0.000000E+00
  in kB      -4.63600    -4.63600    -4.80218     0.00000     0.00000     0.00000
  largest force 8.1 meV/Å
point 7
DAV:  10    -0.128233385998E+04   -0.13441E-05   -0.77217E-06  8110   0.139E-02
   1 F= -.12823339E+04 E0= -.12823339E+04  d E =0.000000E+00
  in kB      -4.54930    -4.54930    -4.67823     0.00000    -0.00000     0.00000
  largest force 6.1 meV/Å
point 8
DAV:  17    -0.128228884345E+04   -0.46095E-06   -0.91787E-06  7880   0.162E-02
   1 F= -.12822888E+04 E0= -.12822888E+04  d E =0.000000E+00
  in kB      -0.03698    -0.03698     6.44411     0.00000    -0.00000     0.00000
  largest force 252.8 meV/Å
point 9
DAV:  19    -0.128233379335E+04    0.33196E-06   -0.45271E-06  7210   0.118E-02
   1 F= -.12823338E+04 E0= -.12823338E+04  d E =0.000000E+00
  in kB      -4.38301    -4.38301    -4.43238     0.00000     0.00000     0.00000
  largest force 10.6 meV/Å
point 10
DAV:  14    -0.128233384486E+04    0.88243E-07   -0.93155E-07  5950   0.549E-03
   1 F= -.12823338E+04 E0= -.12823338E+04  d E =0.000000E+00
  in kB      -4.47910    -4.47910    -4.57399     0.00000    -0.00000     0.00000
  largest force 5.3 meV/Å
point 11
DAV:  14    -0.128233384997E+04    0.24062E-06   -0.11436E-06  5990   0.578E-03
   1 F= -.12823338E+04 E0= -.12823338E+04  d E =0.000000E+00
  in kB      -4.53529    -4.53529    -4.72435     0.00000     0.00000     0.00000
  largest force 8.2 meV/Å
point 12
DAV:  67    -0.128233384512E+04   -0.13703E-05   -0.71575E-06  7690   0.954E-03
   1 F= -.12823338E+04 E0= -.12823338E+04  d E =0.000000E+00
  in kB      -4.42308    -4.42308    -4.39401     0.00000     0.00000     0.00000
  largest force 6.5 meV/Å
point 13
DAV:  70    -0.128233392559E+04    0.11987E-05   -0.77962E-06  8850   0.115E-02
   1 F= -.12823339E+04 E0= -.12823339E+04  d E =0.000000E+00
  in kB      -4.31708    -4.31708    -3.73800     0.00000     0.00000     0.00000
  largest force 12.1 meV/Å
point 14
DAV:  14    -0.128233373983E+04    0.51848E-06   -0.30987E-06  6410   0.115E-02
   1 F= -.12823337E+04 E0= -.12823337E+04  d E =0.000000E+00
  in kB      -4.56731    -4.56731    -4.89511     0.00000     0.00000     0.00000
  largest force 16.6 meV/Å
point 15
DAV:  14    -0.128233382789E+04   -0.51397E-07   -0.21558E-06  5830   0.969E-03
   1 F= -.12823338E+04 E0= -.12823338E+04  d E =0.000000E+00
  in kB      -4.48681    -4.48681    -4.58805     0.00000    -0.00000     0.00000
  largest force 9.3 meV/Å
point 16
DAV:  14    -0.128233367019E+04   -0.13126E-07   -0.43194E-06  6090   0.101E-02
   1 F= -.12823337E+04 E0= -.12823337E+04  d E =0.000000E+00
  in kB      -4.62685    -4.62685    -5.00997     0.00000     0.00000     0.00000
  largest force 22.3 meV/Å
point 17
DAV:  14    -0.128233383036E+04   -0.11083E-06   -0.19401E-06  5820   0.802E-03
   1 F= -.12823338E+04 E0= -.12823338E+04  d E =0.000000E+00
  in kB      -4.51193    -4.51193    -4.68200     0.00000     0.00000     0.00000
  largest force 9.6 meV/Å
point 18
DAV:  14    -0.128233375342E+04   -0.41736E-06   -0.29066E-06  5890   0.102E-02
   1 F= -.12823338E+04 E0= -.12823338E+04  d E =0.000000E+00
  in kB      -4.66294    -4.66294    -5.31691     0.00000     0.00000     0.00000
  largest force 13.6 meV/Å
point 19
DAV:  14    -0.128233380542E+04   -0.75117E-07   -0.17602E-06  5600   0.791E-03
   1 F= -.12823338E+04 E0= -.12823338E+04  d E =0.000000E+00
  in kB      -4.60485    -4.60485    -5.01142     0.00000     0.00000     0.00000
  largest force 6.3 meV/Å
point 20
DAV:  14    -0.128233378671E+04   -0.18835E-06   -0.15831E-06  5780   0.801E-03
   1 F= -.12823338E+04 E0= -.12823338E+04  d E =0.000000E+00
  in kB      -4.78786    -4.78786    -5.53703     0.00000     0.00000    -0.00000
  largest force 13.8 meV/Å
point 21
DAV:  14    -0.128233380871E+04   -0.22438E-06   -0.14760E-06  5400   0.689E-03
   1 F= -.12823338E+04 E0= -.12823338E+04  d E =0.000000E+00
  in kB      -4.69653    -4.69653    -5.22566     0.00000    -0.00000     0.00000
  largest force 5.3 meV/Å
point 22
DAV:  14    -0.128233375918E+04    0.15112E-06   -0.27535E-06  5860   0.124E-02
   1 F= -.12823338E+04 E0= -.12823338E+04  d E =0.000000E+00
  in kB      -4.83865    -4.83865    -5.65399     0.00000     0.00000    -0.00000
  largest force 13.3 meV/Å
point 23
DAV:  14    -0.128233380913E+04   -0.20111E-07   -0.12811E-06  5420   0.758E-03
   1 F= -.12823338E+04 E0= -.12823338E+04  d E =0.000000E+00
  in kB      -4.77768    -4.77768    -5.44086     0.00000     0.00000     0.00000
  largest force 4.5 meV/Å
point 24
DAV:  14    -0.128233371390E+04    0.19716E-06   -0.27373E-06  6050   0.965E-03
   1 F= -.12823337E+04 E0= -.12823337E+04  d E =0.000000E+00
  in kB      -4.96632    -4.96632    -5.99052     0.00000     0.00000     0.00000
  largest force 19.7 meV/Å
point 25
DAV:  14    -0.128233380866E+04    0.35280E-06   -0.44888E-06  6190   0.103E-02
   1 F= -.12823338E+04 E0= -.12823338E+04  d E =0.000000E+00
  in kB      -4.74474    -4.74474    -5.36807     0.00000    -0.00000     0.00000
  largest force 7.3 meV/Å
point 26
DAV:  14    -0.128233380888E+04    0.10477E-07   -0.19420E-07  5480   0.274E-03
   1 F= -.12823338E+04 E0= -.12823338E+04  d E =0.000000E+00
  in kB      -4.75663    -4.75663    -5.38316     0.00000     0.00000     0.00000
  largest force 3.1 meV/Å
```

The last point's cell, and its atoms' positions in Å and forces in eV/Å, follow. The atoms are in the order 30 Mo, 6 Ba and 6 Re.

```
  volume of cell :      907.62
      direct lattice vectors                 reciprocal lattice vectors
     4.428520800  0.000000000  0.000000000     0.225809033  0.000000000  0.000000000
     0.000000000  4.428520800  0.000000000     0.000000000  0.225809033  0.000000000
     0.000000000  0.000000000 46.279059200     0.000000000  0.000000000  0.021608045

 POSITION                                       TOTAL-FORCE (eV/Angst)
 -----------------------------------------------------------------------------------
      2.21426      0.00000     37.63255         0.000000     -0.000000     -0.001256
      2.21426      0.00000     40.79641        -0.000000      0.000000     -0.001043
      2.21426      0.00000     34.50401         0.000000      0.000000     -0.000880
      0.00000      0.00000     36.11595         0.000000      0.000000     -0.001136
      2.21426      0.00000     28.22445         0.000000     -0.000000      0.001526
      0.00000      0.00000     29.79993        -0.000000     -0.000000      0.001092
      2.21426      0.00000     31.36345        -0.000000     -0.000000      0.000902
      0.00000      0.00000     23.51886        -0.000000     -0.000000      0.001628
      2.21426      0.00000     25.08770         0.000000      0.000000      0.000619
      2.21426      0.00000     18.79786        -0.000000      0.000000      0.000737
      0.00000      0.00000     20.38570        -0.000000     -0.000000      0.000925
      2.21426      0.00000     21.93655        -0.000000      0.000000      0.001200
      0.00000      2.21426     15.63419        -0.000000      0.000000      0.000102
      2.21426      0.00000     15.63419        -0.000000      0.000000      0.000102
      0.00000      0.00000     17.27840        -0.000000     -0.000000      0.001064
      0.00000      2.21426     37.63255         0.000000      0.000000     -0.001256
      2.21426      2.21426     39.15179         0.000000     -0.000000     -0.003075
      0.00000      2.21426     40.79641         0.000000      0.000000     -0.001043
      2.21426      2.21426     32.92292         0.000000      0.000000      0.000134
      0.00000      2.21426     34.50401         0.000000     -0.000000     -0.000880
      2.21426      2.21426     36.04819         0.000000     -0.000000     -0.000635
      0.00000      2.21426     28.22445        -0.000000     -0.000000      0.001526
      2.21426      2.21426     29.78951         0.000000     -0.000000      0.000593
      0.00000      2.21426     31.36345         0.000000     -0.000000      0.000902
      2.21426      2.21426     23.49332        -0.000000     -0.000000      0.000766
      0.00000      2.21426     25.08770        -0.000000     -0.000000      0.000619
      2.21426      2.21426     26.64816         0.000000     -0.000000      0.001088
      0.00000      2.21426     18.79786         0.000000      0.000000      0.000737
      2.21426      2.21426     20.32106         0.000000     -0.000000      0.000462
      0.00000      2.21426     21.93655        -0.000000     -0.000000      0.001200
      2.21426      2.21426      0.24663        -0.000000     -0.000000      0.000346
      2.21426      2.21426      6.73163        -0.000000     -0.000000     -0.000645
      2.21426      2.21426     12.82323         0.000000      0.000000     -0.000840
      0.00000      0.00000     43.61512        -0.000000      0.000000     -0.001004
      0.00000      0.00000      3.45480         0.000000     -0.000000      0.000261
      0.00000      0.00000      9.93440        -0.000000     -0.000000     -0.000892
      0.00000      0.00000     39.30627         0.000000      0.000000     -0.001151
      0.00000      0.00000     32.94801         0.000000     -0.000000     -0.000535
      0.00000      0.00000     26.66045        -0.000000     -0.000000     -0.000558
      0.00000      0.00000     14.36464        -0.000000      0.000000     -0.000332
      2.21426      2.21426     42.06572        -0.000000      0.000000     -0.000776
      2.21426      2.21426     17.12103         0.000000     -0.000000     -0.000595
 -----------------------------------------------------------------------------------
    total drift:                                0.000000      0.000000     -0.000383
```

This is the unstrained structure of polymorph F1. Reduced by its symmetry, with the conventional cell in Å and degrees and one atom of each site, it is:

```
P4mm; a 4.429, b 4.429, c 46.279, α 90.0, β 90.0, γ 90.0
Ba 1b 0.500 0.500 0.005
Ba 1b 0.500 0.500 0.145
Ba 1b 0.500 0.500 0.277
Ba 1a 0.000 0.000 0.942
Ba 1a 0.000 0.000 0.075
Ba 1a 0.000 0.000 0.215
Re 1a 0.000 0.000 0.849
Re 1a 0.000 0.000 0.712
Re 1a 0.000 0.000 0.576
Re 1a 0.000 0.000 0.310
Re 1b 0.500 0.500 0.909
Re 1b 0.500 0.500 0.370
Mo 2c 0.500 0.000 0.813
Mo 2c 0.500 0.000 0.882
Mo 2c 0.500 0.000 0.746
Mo 1a 0.000 0.000 0.780
Mo 2c 0.500 0.000 0.610
Mo 1a 0.000 0.000 0.644
Mo 2c 0.500 0.000 0.678
Mo 1a 0.000 0.000 0.508
Mo 2c 0.500 0.000 0.542
Mo 2c 0.500 0.000 0.406
Mo 1a 0.000 0.000 0.440
Mo 2c 0.500 0.000 0.474
Mo 2c 0.000 0.500 0.338
Mo 1a 0.000 0.000 0.373
Mo 1b 0.500 0.500 0.846
Mo 1b 0.500 0.500 0.711
Mo 1b 0.500 0.500 0.779
Mo 1b 0.500 0.500 0.644
Mo 1b 0.500 0.500 0.508
Mo 1b 0.500 0.500 0.576
Mo 1b 0.500 0.500 0.439
Ba has 12 or 16 neighbours at 3.49–4.53 Å; Re has 9 to 14 neighbours at 2.55–3.49 Å; Mo has 8 to 14 neighbours at 2.55–3.58 Å.
```

Tensors and directions refer to the frame that has x along a, y along b and z along c. In it the conventional cell's vectors, in Å, are:

```
a = 4.4285 0.0000 0.0000
b = 0.0000 4.4285 0.0000
c = 0.0000 0.0000 46.2791
```

### The strained cells

Hooke's law in Voigt's notation is σ = C ε, where the indices 1 to 6 stand for xx, yy, zz, yz, xz and xy, and a shear is the engineering strain, twice the tensor's entry. The symmetry of this cell leaves 6 independent constants. Each strain gives six stresses, and 2 strains fix them all. Each is taken with both signs, and half the difference of the two stresses is used, which cancels the stress at rest and the term of second order. In each run the first point has the atoms carried along by the strain, and the later ones relax them at a fixed cell. The last geometry is calculated again, from its own orbitals, since the stress settles later than the energy. The forces' change between such repeats is their noise, and can take them a little over the limit.

Strain 1 is ε₁ = 2%, ε₄ = 3%.

```
point 1
DAV:  35    -0.128184914248E+04   -0.26390E-06   -0.20403E-05 11760   0.268E-02
   1 F= -.12818491E+04 E0= -.12818491E+04  d E =0.000000E+00
  in kB     -58.53767   -28.98010   -24.72929     0.00000   -20.74282     0.00000
  largest force 324.4 meV/Å
point 2
DAV:  35    -0.128184914248E+04   -0.26041E-06   -0.20403E-05 11760   0.268E-02
   1 F= -.12818491E+04 E0= -.12818491E+04  d E =0.000000E+00
  in kB     -58.53767   -28.98010   -24.72929     0.00000   -20.74282     0.00000
  largest force 324.4 meV/Å
point 3
DAV:  20    -0.128196075750E+04    0.95903E-06   -0.17684E-05 19845   0.191E-02
   1 F= -.12819608E+04 E0= -.12819608E+04  d E =0.000000E+00
  in kB     -53.62668   -24.80396   -12.83274     0.00000   -14.95582     0.00000
  largest force 51.2 meV/Å
point 4
DAV:  21    -0.128201454307E+04    0.17452E-05   -0.73455E-06 15660   0.144E-02
   1 F= -.12820145E+04 E0= -.12820145E+04  d E =0.000000E+00
  in kB     -51.63536   -23.26096    -6.49822     0.00000    -8.89736     0.00000
  largest force 31.9 meV/Å
point 5
DAV:  21    -0.128202474420E+04    0.18464E-05   -0.10231E-05 16905   0.167E-02
   1 F= -.12820247E+04 E0= -.12820247E+04  d E =0.000000E+00
  in kB     -51.78310   -23.89378    -6.96374     0.00000    -4.82804     0.00000
  largest force 17.1 meV/Å
point 6
DAV:  14    -0.128202466113E+04   -0.13338E-05   -0.58976E-06 12990   0.137E-02
   1 F= -.12820247E+04 E0= -.12820247E+04  d E =0.000000E+00
  in kB     -51.91798   -23.96371    -7.30175     0.00000    -5.66139     0.00000
  largest force 5.2 meV/Å
point 7
DAV:  14    -0.128202438165E+04   -0.18925E-06   -0.18689E-06 10830   0.857E-03
   1 F= -.12820244E+04 E0= -.12820244E+04  d E =0.000000E+00
  in kB     -51.99080   -24.02040    -7.63839     0.00000    -6.00214     0.00000
  largest force 8.8 meV/Å
point 8
DAV:  14    -0.128202467633E+04   -0.35317E-07   -0.13091E-06 10635   0.795E-03
   1 F= -.12820247E+04 E0= -.12820247E+04  d E =0.000000E+00
  in kB     -51.94292   -23.98498    -7.47976     0.00000    -5.71738     0.00000
  largest force 5.7 meV/Å
point 9
DAV:  34    -0.128202466015E+04    0.36738E-05   -0.25685E-05 13050   0.234E-02
   1 F= -.12820247E+04 E0= -.12820247E+04  d E =0.000000E+00
  in kB     -51.37486   -23.44823    -6.64627     0.00000    -5.66001     0.00000
  largest force 19.7 meV/Å
point 10
DAV:  14    -0.128202457773E+04   -0.38875E-06   -0.46028E-06 12285   0.161E-02
   1 F= -.12820246E+04 E0= -.12820246E+04  d E =0.000000E+00
  in kB     -52.45499   -24.62456    -9.05191     0.00000    -5.31916     0.00000
  largest force 21.5 meV/Å
point 11
DAV:  14    -0.128202479407E+04   -0.11481E-06   -0.17757E-06 11205   0.101E-02
   1 F= -.12820248E+04 E0= -.12820248E+04  d E =0.000000E+00
  in kB     -52.23102   -24.39052    -8.41222     0.00000    -4.99188     0.00000
  largest force 8.3 meV/Å
point 12
DAV:  14    -0.128202494552E+04    0.91728E-06   -0.16021E-06 10920   0.104E-02
   1 F= -.12820249E+04 E0= -.12820249E+04  d E =0.000000E+00
  in kB     -51.96122   -24.05291    -7.51929     0.00000    -5.23621     0.00000
  largest force 4.6 meV/Å
point 13
DAV:  14    -0.128202494540E+04   -0.19936E-07   -0.13948E-07  9675   0.227E-03
   1 F= -.12820249E+04 E0= -.12820249E+04  d E =0.000000E+00
  in kB     -51.94616   -24.03524    -7.51879     0.00000    -5.23776     0.00000
  largest force 3.4 meV/Å
```

The last point's cell, positions and forces are:

```
  volume of cell :      925.56
      direct lattice vectors                 reciprocal lattice vectors
     4.517091200  0.000000000  0.000000000     0.221381406  0.000000000  0.000000000
    -0.000000000  4.428520800  0.066427800     0.000000000  0.225859852 -0.003387898
    -0.000000000  0.694185900 46.279059200     0.000000000 -0.000324194  0.021612908

 POSITION                                       TOTAL-FORCE (eV/Angst)
 -----------------------------------------------------------------------------------
      2.25855      4.75112     37.64306         0.000000     -0.000441      0.001080
      2.25855      4.71356     40.77963         0.000000      0.000397      0.000053
      2.25855      4.78454     34.53262        -0.000000     -0.000205     -0.001257
      0.00000      4.76744     36.14089        -0.000000     -0.000041     -0.001351
      2.25855      4.85137     28.29038         0.000000     -0.000293      0.001180
      0.00000      4.83514     29.86340         0.000000      0.000440      0.000110
      2.25855      4.81816     31.41324        -0.000000      0.000249      0.000807
      0.00000      0.47317     23.55150        -0.000000     -0.000302      0.000734
      2.25855      0.45673     25.10645        -0.000000     -0.000333      0.000067
      2.25855      0.52263     18.84886         0.000000     -0.000429     -0.000669
      0.00000      0.50650     20.43327        -0.000000     -0.000091      0.002250
      2.25855      0.48954     21.97224         0.000000     -0.000201     -0.001316
      0.00000      2.77484     15.75192         0.000000     -0.000647     -0.000133
      2.25855      0.55234     15.70437         0.000000     -0.000460      0.000608
      0.00000      0.53961     17.34724        -0.000000      0.000362      0.000953
      0.00000      2.53666     37.61488        -0.000000      0.000578      0.001442
      2.25855      2.52089     39.11800        -0.000000     -0.000113     -0.001106
      0.00000      2.50722     40.76034         0.000000      0.000155      0.001445
      2.25855      2.58795     32.92737         0.000000      0.001133     -0.001418
      0.00000      2.57032     34.50008         0.000000      0.000793     -0.000306
      2.25855      2.55397     36.03645        -0.000000      0.000610     -0.003107
      0.00000      2.63656     28.25687        -0.000000     -0.000551     -0.001017
      2.25855      2.62084     29.81212         0.000000      0.000492     -0.000808
      0.00000      2.60438     31.37901         0.000000      0.000768     -0.001254
      2.25855      2.68760     23.55267         0.000000     -0.000266     -0.002011
      0.00000      2.67150     25.13851         0.000000     -0.000622      0.000200
      2.25855      2.65350     26.68872         0.000000     -0.000438     -0.000609
      0.00000      2.73705     18.88782         0.000000      0.000305     -0.000626
      2.25855      2.72106     20.39814        -0.000000      0.000163      0.001987
      0.00000      2.70432     22.00756        -0.000000      0.000243      0.001033
      2.25855      2.01068      0.17891        -0.000000      0.000438      0.000561
      2.25855      2.41084      6.79592        -0.000000     -0.000144      0.000147
      2.25855      2.74723     12.96471         0.000000      0.000219     -0.001628
      0.00000      4.74211     43.57037        -0.000000     -0.000376      0.000925
      0.00000      4.39597      3.47525        -0.000000     -0.000005      0.000094
      0.00000      0.35580     10.02341        -0.000000     -0.000163      0.000329
      0.00000      4.73384     39.31131        -0.000000     -0.002939      0.000152
      0.00000      4.80238     32.99311        -0.000000     -0.001507      0.002185
      0.00000      0.43936     26.67589        -0.000000      0.000589      0.001100
      0.00000      0.55223     14.46091        -0.000000      0.002922     -0.000290
      2.25855      2.50797     42.00246        -0.000000     -0.002829     -0.001942
      2.25855      2.75477     17.21842        -0.000000      0.002541      0.001404
 -----------------------------------------------------------------------------------
    total drift:                                0.000000     -0.000652     -0.007037
```

Strain 1 reversed is ε₁ = −2%, ε₄ = −3%.

```
point 1
DAV:  45    -0.128181341085E+04   -0.56083E-06   -0.39902E-06 12780   0.887E-03
   1 F= -.12818134E+04 E0= -.12818134E+04  d E =0.000000E+00
  in kB      56.09342    26.22908    22.52623     0.00000    21.95531     0.00000
  largest force 456.2 meV/Å
point 2
DAV:  23    -0.128194801163E+04    0.12265E-05   -0.45429E-06 12660   0.110E-02
   1 F= -.12819480E+04 E0= -.12819480E+04  d E =0.000000E+00
  in kB      46.80793    18.06094     5.98885     0.00000    16.09683     0.00000
  largest force 81.6 meV/Å
point 3
DAV:  21    -0.128200802143E+04    0.10293E-05   -0.17851E-05 18195   0.234E-02
   1 F= -.12820080E+04 E0= -.12820080E+04  d E =0.000000E+00
  in kB      43.29108    14.33845    -1.74614     0.00000     9.04862     0.00000
  largest force 50.4 meV/Å
point 4
DAV:  19    -0.128201552117E+04   -0.52268E-06   -0.10453E-05 16725   0.154E-02
   1 F= -.12820155E+04 E0= -.12820155E+04  d E =0.000000E+00
  in kB      43.46841    14.23306    -1.29144     0.00000     6.03558     0.00000
  largest force 9.2 meV/Å
point 5
DAV:  14    -0.128201557524E+04   -0.11550E-06   -0.15190E-06 10185   0.733E-03
   1 F= -.12820156E+04 E0= -.12820156E+04  d E =0.000000E+00
  in kB      43.65817    14.40666    -0.89088     0.00000     6.05954     0.00000
  largest force 7.1 meV/Å
point 6
DAV:  14    -0.128201562313E+04   -0.60390E-08   -0.21658E-06 10485   0.972E-03
   1 F= -.12820156E+04 E0= -.12820156E+04  d E =0.000000E+00
  in kB      43.67081    14.39311    -0.95567     0.00000     5.92824     0.00000
  largest force 8.9 meV/Å
point 7
DAV:  14    -0.128201550739E+04   -0.14041E-06   -0.27983E-06 10650   0.986E-03
   1 F= -.12820155E+04 E0= -.12820155E+04  d E =0.000000E+00
  in kB      43.56336    14.32595    -1.14411     0.00000     6.15009     0.00000
  largest force 9.8 meV/Å
point 8
DAV:  14    -0.128201560545E+04   -0.16233E-06   -0.19828E-06 10560   0.805E-03
   1 F= -.12820156E+04 E0= -.12820156E+04  d E =0.000000E+00
  in kB      43.66239    14.40129    -0.87006     0.00000     5.92717     0.00000
  largest force 7.2 meV/Å
point 9
DAV:  14    -0.128201561238E+04   -0.23817E-06   -0.25333E-06 10425   0.972E-03
   1 F= -.12820156E+04 E0= -.12820156E+04  d E =0.000000E+00
  in kB      43.72500    14.45650    -0.78169     0.00000     6.00365     0.00000
  largest force 12.2 meV/Å
point 10
DAV:  49    -0.128201558115E+04    0.18177E-05   -0.13959E-05 16695   0.139E-02
   1 F= -.12820156E+04 E0= -.12820156E+04  d E =0.000000E+00
  in kB      43.71484    14.52232    -0.73288     0.00000     6.05374     0.00000
  largest force 4.3 meV/Å
point 11
DAV:  14    -0.128201569782E+04   -0.10224E-06   -0.24338E-06 10830   0.976E-03
   1 F= -.12820157E+04 E0= -.12820157E+04  d E =0.000000E+00
  in kB      43.74397    14.45436    -0.69111     0.00000     5.80093     0.00000
  largest force 5.5 meV/Å
point 12
DAV:  14    -0.128201561076E+04   -0.29868E-06   -0.17768E-06 10380   0.878E-03
   1 F= -.12820156E+04 E0= -.12820156E+04  d E =0.000000E+00
  in kB      43.68599    14.42016    -0.84876     0.00000     6.00700     0.00000
  largest force 6.5 meV/Å
point 13
DAV:  14    -0.128201567300E+04   -0.23367E-06   -0.25898E-06  9960   0.103E-02
   1 F= -.12820157E+04 E0= -.12820157E+04  d E =0.000000E+00
  in kB      43.68129    14.41080    -0.86162     0.00000     5.85974     0.00000
  largest force 5.9 meV/Å
point 14
DAV:  14    -0.128201563325E+04   -0.14825E-06   -0.14144E-06  9615   0.642E-03
   1 F= -.12820156E+04 E0= -.12820156E+04  d E =0.000000E+00
  in kB      43.81262    14.53404    -0.52901     0.00000     5.93791     0.00000
  largest force 8.4 meV/Å
point 15
DAV:  50    -0.128201558069E+04    0.41892E-06   -0.49954E-06 12555   0.121E-02
   1 F= -.12820156E+04 E0= -.12820156E+04  d E =0.000000E+00
  in kB      43.65922    14.46859    -0.92983     0.00000     6.05254     0.00000
  largest force 4.5 meV/Å
point 16
DAV:  14    -0.128201569565E+04   -0.12211E-06   -0.24352E-06 10845   0.916E-03
   1 F= -.12820157E+04 E0= -.12820157E+04  d E =0.000000E+00
  in kB      43.82165    14.52508    -0.50886     0.00000     5.79676     0.00000
  largest force 5.1 meV/Å
point 17
DAV:  14    -0.128201561190E+04   -0.93540E-07   -0.16702E-06 10470   0.757E-03
   1 F= -.12820156E+04 E0= -.12820156E+04  d E =0.000000E+00
  in kB      43.72456    14.45705    -0.74987     0.00000     6.00687     0.00000
  largest force 5.6 meV/Å
point 18
DAV:  14    -0.128201567911E+04   -0.19146E-06   -0.25979E-06 10155   0.934E-03
   1 F= -.12820157E+04 E0= -.12820157E+04  d E =0.000000E+00
  in kB      43.65775    14.39371    -0.91149     0.00000     5.86020     0.00000
  largest force 8.3 meV/Å
point 19
DAV:  14    -0.128201561792E+04   -0.45613E-06   -0.21504E-06  9795   0.842E-03
   1 F= -.12820156E+04 E0= -.12820156E+04  d E =0.000000E+00
  in kB      43.87562    14.59344    -0.33669     0.00000     5.94364     0.00000
  largest force 7.6 meV/Å
point 20
DAV:  14    -0.128201564752E+04   -0.29823E-06   -0.17269E-06  9810   0.881E-03
   1 F= -.12820156E+04 E0= -.12820156E+04  d E =0.000000E+00
  in kB      43.64730    14.38476    -0.96633     0.00000     5.94326     0.00000
  largest force 5.8 meV/Å
point 21
DAV:  14    -0.128201557519E+04    0.13519E-07   -0.15166E-06  9900   0.876E-03
   1 F= -.12820156E+04 E0= -.12820156E+04  d E =0.000000E+00
  in kB      43.65349    14.40496    -0.90443     0.00000     6.05828     0.00000
  largest force 6.4 meV/Å
point 22
DAV:  14    -0.128201557540E+04    0.23050E-07   -0.15894E-07  9465   0.227E-03
   1 F= -.12820156E+04 E0= -.12820156E+04  d E =0.000000E+00
  in kB      43.65952    14.40125    -0.89579     0.00000     6.06163     0.00000
  largest force 3.5 meV/Å
```

The last point's cell, positions and forces are:

```
  volume of cell :      889.26
      direct lattice vectors                 reciprocal lattice vectors
     4.339950400  0.000000000  0.000000000     0.230417380 -0.000000000 -0.000000000
     0.000000000  4.428520800 -0.066427800    -0.000000000  0.225859852  0.003387898
     0.000000000 -0.694185900 46.279059200    -0.000000000  0.000324194  0.021612908

 POSITION                                       TOTAL-FORCE (eV/Angst)
 -----------------------------------------------------------------------------------
      2.16998     -0.33535     37.70167        -0.000000      0.002265      0.000370
      2.16998     -0.29944     40.89313         0.000000     -0.000304     -0.001617
      2.16998     -0.36511     34.54810         0.000000      0.001487      0.001024
      0.00000     -0.35057     36.16324         0.000000      0.001890     -0.000304
      2.16998     -0.42256     28.22773        -0.000000     -0.000134     -0.000863
      0.00000     -0.40940     29.80760         0.000000      0.000627     -0.000754
      2.16998     -0.39528     31.38706         0.000000      0.000375      0.000644
      0.00000      3.96299     23.41856        -0.000000     -0.002236      0.000740
      2.16998      3.97642     24.99761         0.000000      0.000012      0.000300
      2.16998      3.91800     18.67058         0.000000     -0.001019     -0.000059
      0.00000      3.93424     20.26720         0.000000     -0.002599      0.001180
      2.16998      3.94763     21.83082         0.000000     -0.000718     -0.000509
      0.00000      1.66708     15.50713        -0.000000      0.002631      0.000432
      2.16998      3.88888     15.49122         0.000000     -0.000108     -0.000779
      0.00000      3.90457     17.13386         0.000000     -0.003124     -0.000744
      0.00000      1.87874     37.66346        -0.000000      0.001588      0.000242
      2.16998      1.89240     39.19797        -0.000000      0.003415     -0.000732
      0.00000      1.90762     40.84147         0.000000      0.002008     -0.001687
      2.16998      1.83280     32.92485         0.000000      0.000555      0.000098
      0.00000      1.84914     34.51461        -0.000000      0.001607      0.001016
      2.16998      1.86272     36.06960         0.000000      0.001628      0.000140
      0.00000      1.79234     28.19448        -0.000000     -0.001223      0.000173
      2.16998      1.80517     29.76835         0.000000      0.000288      0.000125
      0.00000      1.81892     31.35539         0.000000      0.000334      0.000571
      2.16998      1.74885     23.43318         0.000000     -0.002297      0.000350
      0.00000      1.76205     25.03271         0.000000     -0.000444      0.001242
      2.16998      1.77703     26.60659         0.000000     -0.000161      0.000249
      0.00000      1.70367     18.69814         0.000000     -0.001311      0.000724
      2.16998      1.71924     20.24520         0.000000     -0.002595      0.000231
      0.00000      1.73291     21.86254         0.000000     -0.000783      0.000505
      2.16998      2.40087      0.28978         0.000000      0.000662     -0.001091
      2.16998      2.03228      6.65643         0.000000     -0.000643      0.000068
      2.16998      1.69740     12.66335         0.000000      0.000345      0.000363
      0.00000     -0.33037     43.73870         0.000000      0.000056     -0.000273
      0.00000      0.02575      3.47592         0.000000      0.000333     -0.000196
      0.00000      4.08742      9.77410         0.000000     -0.000340      0.001100
      0.00000     -0.32038     39.37305         0.000000     -0.000246      0.000140
      0.00000     -0.38152     32.97559        -0.000000      0.000471      0.000424
      0.00000      3.99116     26.58397         0.000000      0.000028     -0.000075
      0.00000      3.89564     14.18132         0.000000     -0.001001     -0.000357
      2.16998      1.90109     42.14991        -0.000000      0.000432     -0.001805
      2.16998      1.68915     17.02211         0.000000     -0.001751     -0.000607
 -----------------------------------------------------------------------------------
    total drift:                                0.000000     -0.000151      0.001530
```

Further known sources of error: the size of the finite steps or strains; the mesh of k-points or wave vectors.
